# A comparison of methods: Zn5SbSe4SCl3

The nominal charges in Zn5SbSe4SCl3 are Zn +2, Sb +3, Se -2, S -2 and Cl -1.

VASP's OUTCAR for polymorph F1, relaxed in r2SCAN+D3(BJ)
  FREE ENERGIE OF THE ION-ELECTRON SYSTEM (eV)
  ---------------------------------------------------
  free  energy   TOTEN  =      -168.09382232 eV
  energy  without entropy=     -168.09382232  energy(sigma->0) =     -168.09382232
 Edisp (eV)   -1.96182
  in kB      -0.42998    -2.28907     0.97952     0.00000     0.00000    -0.08668
  external pressure =       -0.58 kB  Pullay stress =        0.00 kB
 VOLUME and BASIS-vectors are now :
 -----------------------------------------------------------------------------
  energy-cutoff  :      600.00
  volume of cell :      328.22
      direct lattice vectors                 reciprocal lattice vectors
    -0.000000000 -3.918915679 -0.000000000     0.000000000 -0.255172625  0.000000000
    -3.921121580 -0.000000000 -0.000550898    -0.255026101  0.000000000 -0.021149436
     1.771341684  0.000000000-21.359357184     0.000006578  0.000000000 -0.046817343
  length of vectors
     3.918915679  3.921121619 21.432680436     0.255172625  0.255901565  0.046817343

VASP's OUTCAR for polymorph F1, relaxed in r2SCAN+D4
  FREE ENERGIE OF THE ION-ELECTRON SYSTEM (eV)
  ---------------------------------------------------
  free  energy   TOTEN  =      -167.67241627 eV
  energy  without entropy=     -167.67241627  energy(sigma->0) =     -167.67241627
  Edisp (eV):   -1.52712
  in kB      -0.66441    -2.45132     0.75760     0.00000     0.00000    -0.06872
  external pressure =       -0.79 kB  Pullay stress =        0.00 kB
 VOLUME and BASIS-vectors are now :
 -----------------------------------------------------------------------------
  energy-cutoff  :      600.00
  volume of cell :      330.96
      direct lattice vectors                 reciprocal lattice vectors
     0.000000000 -3.923577050  0.000000000     0.000000000 -0.254869469  0.000000000
    -3.926633794  0.000000000 -0.000734123    -0.254667133  0.000000000 -0.021016956
     1.772838106  0.000000000-21.481874300     0.000008703  0.000000000 -0.046550155
  length of vectors
     3.923577050  3.926633863 21.554903813     0.254869469  0.255532896  0.046550155

VASP's OUTCAR for polymorph F1, relaxed in r2SCAN+rVV10
  FREE ENERGIE OF THE ION-ELECTRON SYSTEM (eV)
  ---------------------------------------------------
  free  energy   TOTEN  =      -162.10398801 eV
  energy  without entropy=     -162.10398801  energy(sigma->0) =     -162.10398801
  in kB      -0.51343    -0.07362     0.60425     0.00000     0.00000    -0.05581
  external pressure =        0.01 kB  Pullay stress =        0.00 kB
 VOLUME and BASIS-vectors are now :
 -----------------------------------------------------------------------------
  energy-cutoff  :      600.00
  volume of cell :      328.20
      direct lattice vectors                 reciprocal lattice vectors
     0.000000000 -3.906715250  0.000000000     0.000000000 -0.255969513  0.000000000
    -3.927443713  0.000000000  0.004889390    -0.254644486 -0.000000000 -0.020838108
     1.750576124 -0.000000000-21.392276387    -0.000058201 -0.000000000 -0.046750606
  length of vectors
     3.906715250  3.927446757 21.463783585     0.255969513  0.255495677  0.046750642

VASP's OUTCAR for polymorph F3, relaxed in r2SCAN+D3(BJ)
  FREE ENERGIE OF THE ION-ELECTRON SYSTEM (eV)
  ---------------------------------------------------
  free  energy   TOTEN  =      -168.10478401 eV
  energy  without entropy=     -168.10478401  energy(sigma->0) =     -168.10478401
 Edisp (eV)   -1.85736
  in kB      -1.84685     0.74615     0.69502     0.00930    -0.26985    -0.00061
  external pressure =       -0.14 kB  Pullay stress =        0.00 kB
 VOLUME and BASIS-vectors are now :
 -----------------------------------------------------------------------------
  energy-cutoff  :      600.00
  volume of cell :      342.83
      direct lattice vectors                 reciprocal lattice vectors
     3.913040965  0.000166757  0.000191109     0.255555717  0.000010784  0.000054331
    -0.000270518  6.378487286  0.006385674    -0.000007172  0.156766923  0.010049116
    -0.002882851 -0.880436217 13.734865804    -0.000003552 -0.000072885  0.072802737
  length of vectors
     3.913040973  6.378490488 13.763056161     0.255555723  0.157088679  0.072802773

VASP's OUTCAR for polymorph F3, relaxed in r2SCAN+D4
  FREE ENERGIE OF THE ION-ELECTRON SYSTEM (eV)
  ---------------------------------------------------
  free  energy   TOTEN  =      -167.71542032 eV
  energy  without entropy=     -167.71542032  energy(sigma->0) =     -167.71542032
  Edisp (eV):   -1.45135
  in kB      -1.99606     0.52850     0.38245     0.00632    -0.25466     0.00356
  external pressure =       -0.36 kB  Pullay stress =        0.00 kB
 VOLUME and BASIS-vectors are now :
 -----------------------------------------------------------------------------
  energy-cutoff  :      600.00
  volume of cell :      346.31
      direct lattice vectors                 reciprocal lattice vectors
     3.917081315  0.000306473 -0.000084311     0.255292123  0.000001650  0.000071921
    -0.000042539  6.392425371  0.004371474    -0.000012023  0.156428288  0.010029782
    -0.003890446 -0.886735772 13.829863413     0.000001560 -0.000049445  0.072304124
  length of vectors
     3.917081328  6.392426866 13.858262426     0.255292133  0.156749500  0.072304141

VASP's OUTCAR for polymorph F3, relaxed in r2SCAN+rVV10
  FREE ENERGIE OF THE ION-ELECTRON SYSTEM (eV)
  ---------------------------------------------------
  free  energy   TOTEN  =      -162.12357616 eV
  energy  without entropy=     -162.12357616  energy(sigma->0) =     -162.12357616
  in kB      -0.37545    -0.01138    -0.00730     0.01516    -0.20536     0.01422
  external pressure =       -0.13 kB  Pullay stress =        0.00 kB
 VOLUME and BASIS-vectors are now :
 -----------------------------------------------------------------------------
  energy-cutoff  :      600.00
  volume of cell :      343.54
      direct lattice vectors                 reciprocal lattice vectors
     3.904272276  0.000697601  0.001784200     0.256129650  0.000024031  0.000050355
    -0.000598901  6.386400213 -0.001484038    -0.000032611  0.156585086  0.010138881
    -0.002625010 -0.892120167 13.777914094    -0.000033172  0.000016863  0.072581013
  length of vectors
     3.904272746  6.386400414 13.806766532     0.256129657  0.156912992  0.072581022

VASP's OUTCAR for polymorph S318, relaxed in r2SCAN+D3(BJ)
  FREE ENERGIE OF THE ION-ELECTRON SYSTEM (eV)
  ---------------------------------------------------
  free  energy   TOTEN  =      -336.15035629 eV
  energy  without entropy=     -336.15035629  energy(sigma->0) =     -336.15035629
 Edisp (eV)   -3.68302
  in kB      -0.21302    -0.07491    -0.27918    -0.00000     0.00000     0.01923
  external pressure =       -0.19 kB  Pullay stress =        0.00 kB
 VOLUME and BASIS-vectors are now :
 -----------------------------------------------------------------------------
  energy-cutoff  :      600.00
  volume of cell :      691.80
      direct lattice vectors                 reciprocal lattice vectors
     0.000000000  3.899034093 -0.000000000     0.017982832  0.256473777  0.000687309
    -0.243894938 -0.000000000  6.381299442    -0.001020961  0.000000000  0.156668873
    27.797374064 -1.949517046  0.181146689     0.035965663  0.000000000  0.001374617
  length of vectors
     3.899034093  6.385958606 27.866241865     0.257104362  0.156672200  0.035991923

VASP's OUTCAR for polymorph S318, relaxed in r2SCAN+D4
  FREE ENERGIE OF THE ION-ELECTRON SYSTEM (eV)
  ---------------------------------------------------
  free  energy   TOTEN  =      -335.37943692 eV
  energy  without entropy=     -335.37943692  energy(sigma->0) =     -335.37943692
  Edisp (eV):   -2.88737
  in kB       1.50397     1.28104     1.45780    -0.00000     0.00000    -0.05466
  external pressure =        1.41 kB  Pullay stress =        0.00 kB
 VOLUME and BASIS-vectors are now :
 -----------------------------------------------------------------------------
  energy-cutoff  :      600.00
  volume of cell :      696.83
      direct lattice vectors                 reciprocal lattice vectors
     0.000000000  3.903752218  0.000000000     0.017892170  0.256163799  0.000679322
    -0.242520854  0.000000000  6.387583480    -0.000987663 -0.000000000  0.156516228
    27.938491291 -1.951876109  0.176300108     0.035784340 -0.000000000  0.001358643
  length of vectors
     3.903752218  6.392185783 28.007145476     0.256788791  0.156519344  0.035810123

VASP's OUTCAR for polymorph S318, relaxed in r2SCAN+rVV10
  FREE ENERGIE OF THE ION-ELECTRON SYSTEM (eV)
  ---------------------------------------------------
  free  energy   TOTEN  =      -324.18447554 eV
  energy  without entropy=     -324.18447554  energy(sigma->0) =     -324.18447554
  in kB      -0.18867    -0.01843    -0.17517    -0.00000     0.00000     0.01353
  external pressure =       -0.13 kB  Pullay stress =        0.00 kB
 VOLUME and BASIS-vectors are now :
 -----------------------------------------------------------------------------
  energy-cutoff  :      600.00
  volume of cell :      692.54
      direct lattice vectors                 reciprocal lattice vectors
    -0.000000000  3.901832153 -0.000000000     0.017983747  0.256289856  0.000689211
    -0.244656913 -0.000000000  6.383894488    -0.000910849  0.000000000  0.156609286
    27.796686734 -1.950916077  0.161667206     0.035967494  0.000000000  0.001378421
  length of vectors
     3.901832153  6.388580894 27.865534325     0.256920961  0.156611934  0.035993897

VASP's OUTCAR for polymorph S352, relaxed in r2SCAN+D3(BJ)
  FREE ENERGIE OF THE ION-ELECTRON SYSTEM (eV)
  ---------------------------------------------------
  free  energy   TOTEN  =      -168.06120823 eV
  energy  without entropy=     -168.06120823  energy(sigma->0) =     -168.06120823
 Edisp (eV)   -1.82972
  in kB      -0.87748    -0.26662    -0.22304    -0.00077    -0.02770     0.01780
  external pressure =       -0.46 kB  Pullay stress =        0.00 kB
 VOLUME and BASIS-vectors are now :
 -----------------------------------------------------------------------------
  energy-cutoff  :      600.00
  volume of cell :      348.02
      direct lattice vectors                 reciprocal lattice vectors
     3.894640538 -0.000096669  0.000749106     0.256756259  0.000031066  0.035600584
    -0.000893976  6.388019336  0.000873151    -0.000000695  0.156539790  0.023814467
    -1.939198529 -2.127951459 13.987620627    -0.000013751 -0.000009773  0.071488394
  length of vectors
     3.894640611  6.388019458 14.280833279     0.259212614  0.158340881  0.071488396

VASP's OUTCAR for polymorph S352, relaxed in r2SCAN+D4
  FREE ENERGIE OF THE ION-ELECTRON SYSTEM (eV)
  ---------------------------------------------------
  free  energy   TOTEN  =      -167.67864558 eV
  energy  without entropy=     -167.67864558  energy(sigma->0) =     -167.67864558
  Edisp (eV):   -1.43151
  in kB      -0.69280    -0.12392    -0.12043    -0.00224     0.02655     0.01833
  external pressure =       -0.31 kB  Pullay stress =        0.00 kB
 VOLUME and BASIS-vectors are now :
 -----------------------------------------------------------------------------
  energy-cutoff  :      600.00
  volume of cell :      351.54
      direct lattice vectors                 reciprocal lattice vectors
     3.899466924 -0.000022774  0.000470879     0.256441037  0.000045777  0.035380382
    -0.000773685  6.401501871 -0.002674849    -0.000001954  0.156223262  0.023741164
    -1.942644700 -2.140252610 14.083279204    -0.000008575  0.000029670  0.071009516
  length of vectors
     3.899466952  6.401502477 14.376832154     0.258870197  0.158016931  0.071009523

VASP's OUTCAR for polymorph S352, relaxed in r2SCAN+rVV10
  FREE ENERGIE OF THE ION-ELECTRON SYSTEM (eV)
  ---------------------------------------------------
  free  energy   TOTEN  =      -162.07863963 eV
  energy  without entropy=     -162.07863963  energy(sigma->0) =     -162.07863963
  in kB      -0.39110     0.29390     0.24925     0.00053    -0.05055     0.00544
  external pressure =        0.05 kB  Pullay stress =        0.00 kB
 VOLUME and BASIS-vectors are now :
 -----------------------------------------------------------------------------
  energy-cutoff  :      600.00
  volume of cell :      348.31
      direct lattice vectors                 reciprocal lattice vectors
     3.895823428  0.000285559  0.000501278     0.256680545  0.000123768  0.035674471
    -0.001202547  6.389913402 -0.013516577    -0.000014498  0.156546349  0.023499182
    -1.944176955 -2.101089147 13.995791245    -0.000009207  0.000151182  0.071471468
  length of vectors
     3.895823471  6.389927811 14.285537169     0.259147806  0.158300256  0.071471628

VASP's OUTCAR for polymorph S390, relaxed in r2SCAN+D3(BJ)
  FREE ENERGIE OF THE ION-ELECTRON SYSTEM (eV)
  ---------------------------------------------------
  free  energy   TOTEN  =      -168.04492307 eV
  energy  without entropy=     -168.04492307  energy(sigma->0) =     -168.04492307
 Edisp (eV)   -1.82178
  in kB      -0.04833    -0.71613    -0.09649     0.00000    -0.00000     0.07803
  external pressure =       -0.29 kB  Pullay stress =        0.00 kB
 VOLUME and BASIS-vectors are now :
 -----------------------------------------------------------------------------
  energy-cutoff  :      600.00
  volume of cell :      349.74
      direct lattice vectors                 reciprocal lattice vectors
     0.000000000  3.903749117  0.000000000     0.035361897  0.256164003  0.004493168
    -0.805085610  0.000000000  6.336142344     0.000056206 -0.000000000  0.157831879
    14.140152711 -1.951874559 -0.005035515     0.070723794 -0.000000000  0.008986337
  length of vectors
     3.903749117  6.387085614 14.274234072     0.258632265  0.157831889  0.071292421

VASP's OUTCAR for polymorph S390, relaxed in r2SCAN+D4
  FREE ENERGIE OF THE ION-ELECTRON SYSTEM (eV)
  ---------------------------------------------------
  free  energy   TOTEN  =      -167.66385864 eV
  energy  without entropy=     -167.66385864  energy(sigma->0) =     -167.66385864
  Edisp (eV):   -1.42627
  in kB      -1.66708    -2.32356    -1.75476    -0.00000    -0.00000     0.02390
  external pressure =       -1.92 kB  Pullay stress =        0.00 kB
 VOLUME and BASIS-vectors are now :
 -----------------------------------------------------------------------------
  energy-cutoff  :      600.00
  volume of cell :      353.08
      direct lattice vectors                 reciprocal lattice vectors
     0.000000000  3.907374872  0.000000000     0.035136707  0.255926302  0.004423199
    -0.799375401  0.000000000  6.350024258    -0.000207491 -0.000000000  0.157453593
    14.227772305 -1.953687436  0.018749198     0.070273414 -0.000000000  0.008846397
  length of vectors
     3.907374872  6.400141335 14.361293497     0.258364906  0.157453730  0.070828042

VASP's OUTCAR for polymorph S390, relaxed in r2SCAN+rVV10
  FREE ENERGIE OF THE ION-ELECTRON SYSTEM (eV)
  ---------------------------------------------------
  free  energy   TOTEN  =      -162.06143845 eV
  energy  without entropy=     -162.06143845  energy(sigma->0) =     -162.06143845
  in kB       0.39042     0.11458     0.37949    -0.00000     0.00000    -0.06506
  external pressure =        0.29 kB  Pullay stress =        0.00 kB
 VOLUME and BASIS-vectors are now :
 -----------------------------------------------------------------------------
  energy-cutoff  :      600.00
  volume of cell :      349.06
      direct lattice vectors                 reciprocal lattice vectors
    -0.000000000  3.903626458  0.000000000     0.035451776  0.256172052  0.004382340
    -0.783735096  0.000000000  6.340174883     0.000430345 -0.000000000  0.157777553
    14.108422728 -1.951813229 -0.038481353     0.070903551 -0.000000000  0.008764680
  length of vectors
     3.903626458  6.388431595 14.242845487     0.258650640  0.157778140  0.071443217

VASP's OUTCAR for polymorph S460, relaxed in r2SCAN+D3(BJ)
  FREE ENERGIE OF THE ION-ELECTRON SYSTEM (eV)
  ---------------------------------------------------
  free  energy   TOTEN  =      -336.06150166 eV
  energy  without entropy=     -336.06150166  energy(sigma->0) =     -336.06150166
 Edisp (eV)   -3.69739
  in kB       0.55592     0.06744    -0.00530     0.06039    -0.15664     0.09595
  external pressure =        0.21 kB  Pullay stress =        0.00 kB
 VOLUME and BASIS-vectors are now :
 -----------------------------------------------------------------------------
  energy-cutoff  :      600.00
  volume of cell :      688.99
      direct lattice vectors                 reciprocal lattice vectors
     3.877203497 -0.001799870 -0.002580940     0.257917944  0.000000110  0.000137413
     0.000012683  6.391345523 -0.028901387     0.000064838  0.156408794 -0.011672556
    -0.014809188  2.074265055 27.794456363     0.000024017  0.000162638  0.035966273
  length of vectors
     3.877204773  6.391410868 27.871752714     0.257917981  0.156843756  0.035966649

VASP's OUTCAR for polymorph S460, relaxed in r2SCAN+D4
  FREE ENERGIE OF THE ION-ELECTRON SYSTEM (eV)
  ---------------------------------------------------
  free  energy   TOTEN  =      -335.28812141 eV
  energy  without entropy=     -335.28812141  energy(sigma->0) =     -335.28812141
  Edisp (eV):   -2.88816
  in kB      -0.41461    -0.51474    -0.45846     0.00214     0.05577     0.00102
  external pressure =       -0.46 kB  Pullay stress =        0.00 kB
 VOLUME and BASIS-vectors are now :
 -----------------------------------------------------------------------------
  energy-cutoff  :      600.00
  volume of cell :      696.56
      direct lattice vectors                 reciprocal lattice vectors
     3.883394607  0.000901001  0.001183979     0.257506685 -0.000021166 -0.000044688
     0.000533022  6.406527529  0.037044905    -0.000039629  0.156025765  0.011247507
     0.004690943 -2.017451464 27.986166533    -0.000010842 -0.000206528  0.035717053
  length of vectors
     3.883394892  6.406634653 28.058789169     0.257506690  0.156430647  0.035717652

VASP's OUTCAR for polymorph S460, relaxed in r2SCAN+rVV10
  FREE ENERGIE OF THE ION-ELECTRON SYSTEM (eV)
  ---------------------------------------------------
  free  energy   TOTEN  =      -324.10008391 eV
  energy  without entropy=     -324.10008391  energy(sigma->0) =     -324.10008391
  in kB       0.02570     0.03622     0.03067    -0.00177    -0.05142     0.00061
  external pressure =        0.03 kB  Pullay stress =        0.00 kB
 VOLUME and BASIS-vectors are now :
 -----------------------------------------------------------------------------
  energy-cutoff  :      600.00
  volume of cell :      689.06
      direct lattice vectors                 reciprocal lattice vectors
     3.882937037 -0.000382343 -0.000492840     0.257537015  0.000010173  0.000020111
    -0.000249926  6.394328439 -0.034155043     0.000013930  0.156327003 -0.011529793
    -0.002247195  2.046058945 27.741542066     0.000004592  0.000192468  0.036032828
  length of vectors
     3.882937087  6.394419662 27.816892681     0.257537016  0.156751613  0.036033342

VASP's OUTCAR for polymorph S469, relaxed in r2SCAN+D3(BJ)
  FREE ENERGIE OF THE ION-ELECTRON SYSTEM (eV)
  ---------------------------------------------------
  free  energy   TOTEN  =      -168.07040441 eV
  energy  without entropy=     -168.07040441  energy(sigma->0) =     -168.07040441
 Edisp (eV)   -1.93367
  in kB      -1.78881    -0.93676    -0.09658     0.00000     0.00000    -0.01269
  external pressure =       -0.94 kB  Pullay stress =        0.00 kB
 VOLUME and BASIS-vectors are now :
 -----------------------------------------------------------------------------
  energy-cutoff  :      600.00
  volume of cell :      333.24
      direct lattice vectors                 reciprocal lattice vectors
     0.000000000 -3.888682946  0.000000000     0.000000000 -0.257156475  0.000000000
    -3.958085837  0.000000000  0.001129843    -0.252653745  0.000000000 -0.022312323
     1.912028915  0.000000000-21.650872928    -0.000013185  0.000000000 -0.046188679
  length of vectors
     3.888682946  3.958085999 21.735136372     0.257156475  0.253637053  0.046188680

VASP's OUTCAR for polymorph S469, relaxed in r2SCAN+D4
  FREE ENERGIE OF THE ION-ELECTRON SYSTEM (eV)
  ---------------------------------------------------
  free  energy   TOTEN  =      -167.65390296 eV
  energy  without entropy=     -167.65390296  energy(sigma->0) =     -167.65390296
  Edisp (eV):   -1.50451
  in kB      -1.38477    -0.53627     0.31499     0.00000     0.00000     0.00817
  external pressure =       -0.54 kB  Pullay stress =        0.00 kB
 VOLUME and BASIS-vectors are now :
 -----------------------------------------------------------------------------
  energy-cutoff  :      600.00
  volume of cell :      336.01
      direct lattice vectors                 reciprocal lattice vectors
     0.000000000 -3.893527425  0.000000000     0.000000000 -0.256836511  0.000000000
    -3.963565319  0.000000000  0.000163060    -0.252299010  0.000000000 -0.022125490
     1.909396555  0.000000000-21.773025710    -0.000001889  0.000000000 -0.045928555
  length of vectors
     3.893527425  3.963565322 21.856588109     0.256836511  0.253267305  0.045928555

VASP's OUTCAR for polymorph S469, relaxed in r2SCAN+rVV10
  FREE ENERGIE OF THE ION-ELECTRON SYSTEM (eV)
  ---------------------------------------------------
  free  energy   TOTEN  =      -162.07106648 eV
  energy  without entropy=     -162.07106648  energy(sigma->0) =     -162.07106648
  in kB      -1.32545    -0.35626     0.41516     0.00000     0.00000    -0.04189
  external pressure =       -0.42 kB  Pullay stress =        0.00 kB
 VOLUME and BASIS-vectors are now :
 -----------------------------------------------------------------------------
  energy-cutoff  :      600.00
  volume of cell :      332.94
      direct lattice vectors                 reciprocal lattice vectors
     0.000000000 -3.891796637  0.000000000     0.000000000 -0.256950733  0.000000000
    -3.961276777  0.000000000  0.000140926    -0.252444653 -0.000000000 -0.022286927
     1.906636683 -0.000000000-21.596528043    -0.000001647 -0.000000000 -0.046303885
  length of vectors
     3.891796637  3.961276779 21.680527829     0.256950733  0.253426537  0.046303885

VASP's OUTCAR for ZnS, relaxed in r2SCAN+D3(BJ)
  FREE ENERGIE OF THE ION-ELECTRON SYSTEM (eV)
  ---------------------------------------------------
  free  energy   TOTEN  =       -19.15875866 eV
  energy  without entropy=      -19.15875866  energy(sigma->0) =      -19.15875866
 Edisp (eV)   -0.29892
  in kB      -1.27542    -1.27542    -1.27542     0.00000     0.00000     0.00000
  external pressure =       -1.28 kB  Pullay stress =        0.00 kB
 VOLUME and BASIS-vectors are now :
 -----------------------------------------------------------------------------
  energy-cutoff  :      600.00
  volume of cell :       38.62
      direct lattice vectors                 reciprocal lattice vectors
     0.000000000  2.682890895  2.682890895    -0.186366133  0.186366133  0.186366133
     2.682890895 -0.000000000  2.682890895     0.186366133 -0.186366133  0.186366133
     2.682890895  2.682890895 -0.000000000     0.186366133  0.186366133 -0.186366133
  length of vectors
     3.794180690  3.794180690  3.794180690     0.322795610  0.322795610  0.322795610

VASP's OUTCAR for ZnS, relaxed in r2SCAN+D4
  FREE ENERGIE OF THE ION-ELECTRON SYSTEM (eV)
  ---------------------------------------------------
  free  energy   TOTEN  =       -19.09405890 eV
  energy  without entropy=      -19.09405890  energy(sigma->0) =      -19.09405890
  Edisp (eV):   -0.23386
  in kB      -1.18105    -1.18105    -1.18105     0.00000    -0.00000    -0.00000
  external pressure =       -1.18 kB  Pullay stress =        0.00 kB
 VOLUME and BASIS-vectors are now :
 -----------------------------------------------------------------------------
  energy-cutoff  :      600.00
  volume of cell :       38.78
      direct lattice vectors                 reciprocal lattice vectors
    -0.000000000  2.686492611  2.686492611    -0.186116276  0.186116276  0.186116276
     2.686492611 -0.000000000  2.686492611     0.186116276 -0.186116276  0.186116276
     2.686492611  2.686492611 -0.000000000     0.186116276  0.186116276 -0.186116276
  length of vectors
     3.799274285  3.799274285  3.799274285     0.322362846  0.322362846  0.322362846

VASP's OUTCAR for ZnS, relaxed in r2SCAN+rVV10
  FREE ENERGIE OF THE ION-ELECTRON SYSTEM (eV)
  ---------------------------------------------------
  free  energy   TOTEN  =       -18.27124219 eV
  energy  without entropy=      -18.27124219  energy(sigma->0) =      -18.27124219
  in kB       0.31097     0.31097     0.31097    -0.00000    -0.00000     0.00000
  external pressure =        0.31 kB  Pullay stress =        0.00 kB
 VOLUME and BASIS-vectors are now :
 -----------------------------------------------------------------------------
  energy-cutoff  :      600.00
  volume of cell :       38.70
      direct lattice vectors                 reciprocal lattice vectors
    -0.000000000  2.684715269  2.684715269    -0.186239489  0.186239489  0.186239489
     2.684715269 -0.000000000  2.684715269     0.186239489 -0.186239489  0.186239489
     2.684715269  2.684715269 -0.000000000     0.186239489  0.186239489 -0.186239489
  length of vectors
     3.796760745  3.796760745  3.796760745     0.322576257  0.322576257  0.322576257

VASP's OUTCAR for Sb2Se3, relaxed in r2SCAN+D3(BJ)
  FREE ENERGIE OF THE ION-ELECTRON SYSTEM (eV)
  ---------------------------------------------------
  free  energy   TOTEN  =      -386.87885030 eV
  energy  without entropy=     -386.87885030  energy(sigma->0) =     -386.87885030
 Edisp (eV)   -3.63007
  in kB      -0.75704    -2.20160     0.24736     0.00000    -0.00000     0.00000
  external pressure =       -0.90 kB  Pullay stress =        0.00 kB
 VOLUME and BASIS-vectors are now :
 -----------------------------------------------------------------------------
  energy-cutoff  :      600.00
  volume of cell :      553.95
      direct lattice vectors                 reciprocal lattice vectors
     0.000000000  3.998580188  0.000000000     0.000000000  0.250088770  0.000000000
     0.000000000  0.000000000 11.538548827     0.000000000  0.000000000  0.086666011
    12.006392152  0.000000000  0.000000000     0.083288967  0.000000000  0.000000000
  length of vectors
     3.998580188 11.538548827 12.006392152     0.250088770  0.086666011  0.083288967

VASP's OUTCAR for Sb2Se3, relaxed in r2SCAN+D4
  FREE ENERGIE OF THE ION-ELECTRON SYSTEM (eV)
  ---------------------------------------------------
  free  energy   TOTEN  =      -386.19188397 eV
  energy  without entropy=     -386.19188397  energy(sigma->0) =     -386.19188397
  Edisp (eV):   -2.90334
  in kB      -0.31391    -1.14553     0.94170     0.00000     0.00000     0.00000
  external pressure =       -0.17 kB  Pullay stress =        0.00 kB
 VOLUME and BASIS-vectors are now :
 -----------------------------------------------------------------------------
  energy-cutoff  :      600.00
  volume of cell :      560.41
      direct lattice vectors                 reciprocal lattice vectors
     0.000000000  4.002276073  0.000000000     0.000000000  0.249857826  0.000000000
     0.000000000  0.000000000 11.575306359     0.000000000  0.000000000  0.086390802
    12.096713689  0.000000000  0.000000000     0.082667080  0.000000000  0.000000000
  length of vectors
     4.002276073 11.575306359 12.096713689     0.249857826  0.086390802  0.082667080

VASP's OUTCAR for Sb2Se3, relaxed in r2SCAN+rVV10
  FREE ENERGIE OF THE ION-ELECTRON SYSTEM (eV)
  ---------------------------------------------------
  free  energy   TOTEN  =      -378.37599558 eV
  energy  without entropy=     -378.37599558  energy(sigma->0) =     -378.37599558
  in kB       0.30362    -0.56282     1.52113     0.00000     0.00000     0.00000
  external pressure =        0.42 kB  Pullay stress =        0.00 kB
 VOLUME and BASIS-vectors are now :
 -----------------------------------------------------------------------------
  energy-cutoff  :      600.00
  volume of cell :      555.26
      direct lattice vectors                 reciprocal lattice vectors
     0.000000000  4.002140541  0.000000000     0.000000000  0.249866288  0.000000000
     0.000000000  0.000000000 11.547731228     0.000000000  0.000000000  0.086597097
    12.014467166  0.000000000  0.000000000     0.083232988  0.000000000  0.000000000
  length of vectors
     4.002140541 11.547731228 12.014467166     0.249866288  0.086597097  0.083232988

VASP's OUTCAR for ZnSe, relaxed in r2SCAN+D3(BJ)
  FREE ENERGIE OF THE ION-ELECTRON SYSTEM (eV)
  ---------------------------------------------------
  free  energy   TOTEN  =       -25.21594731 eV
  energy  without entropy=      -25.21594731  energy(sigma->0) =      -25.21594731
 Edisp (eV)   -0.31050
  in kB      -0.50691    -0.50691    -0.50691     0.00000     0.00000    -0.00000
  external pressure =       -0.51 kB  Pullay stress =        0.00 kB
 VOLUME and BASIS-vectors are now :
 -----------------------------------------------------------------------------
  energy-cutoff  :      600.00
  volume of cell :       44.79
      direct lattice vectors                 reciprocal lattice vectors
    -0.000000000  2.818675512  2.818675512    -0.177388280  0.177388280  0.177388280
     2.818675512 -0.000000000  2.818675512     0.177388280 -0.177388280  0.177388280
     2.818675512  2.818675512 -0.000000000     0.177388280  0.177388280 -0.177388280
  length of vectors
     3.986209137  3.986209137  3.986209137     0.307245513  0.307245513  0.307245513

VASP's OUTCAR for ZnSe, relaxed in r2SCAN+D4
  FREE ENERGIE OF THE ION-ELECTRON SYSTEM (eV)
  ---------------------------------------------------
  free  energy   TOTEN  =       -25.13836829 eV
  energy  without entropy=      -25.13836829  energy(sigma->0) =      -25.13836829
  Edisp (eV):   -0.23176
  in kB      -0.44947    -0.44947    -0.44947     0.00000     0.00000    -0.00000
  external pressure =       -0.45 kB  Pullay stress =        0.00 kB
 VOLUME and BASIS-vectors are now :
 -----------------------------------------------------------------------------
  energy-cutoff  :      600.00
  volume of cell :       45.01
      direct lattice vectors                 reciprocal lattice vectors
     0.000000000  2.823278027  2.823278027    -0.177099101  0.177099101  0.177099101
     2.823278027 -0.000000000  2.823278027     0.177099101 -0.177099101  0.177099101
     2.823278027  2.823278027 -0.000000000     0.177099101  0.177099101 -0.177099101
  length of vectors
     3.992718077  3.992718077  3.992718077     0.306744641  0.306744641  0.306744641

VASP's OUTCAR for ZnSe, relaxed in r2SCAN+rVV10
  FREE ENERGIE OF THE ION-ELECTRON SYSTEM (eV)
  ---------------------------------------------------
  free  energy   TOTEN  =       -24.30960950 eV
  energy  without entropy=      -24.30960950  energy(sigma->0) =      -24.30960950
  in kB      -0.40252    -0.40252    -0.40252    -0.00000    -0.00000    -0.00000
  external pressure =       -0.40 kB  Pullay stress =        0.00 kB
 VOLUME and BASIS-vectors are now :
 -----------------------------------------------------------------------------
  energy-cutoff  :      600.00
  volume of cell :       44.99
      direct lattice vectors                 reciprocal lattice vectors
     0.000000000  2.822851797  2.822851797    -0.177125842  0.177125842  0.177125842
     2.822851797  0.000000000  2.822851797     0.177125842 -0.177125842  0.177125842
     2.822851797  2.822851797 -0.000000000     0.177125842  0.177125842 -0.177125842
  length of vectors
     3.992115296  3.992115296  3.992115296     0.306790957  0.306790957  0.306790957

VASP's OUTCAR for ZnCl2, relaxed in r2SCAN+D3(BJ)
  FREE ENERGIE OF THE ION-ELECTRON SYSTEM (eV)
  ---------------------------------------------------
  free  energy   TOTEN  =       -50.76464113 eV
  energy  without entropy=      -50.76464113  energy(sigma->0) =      -50.76464113
 Edisp (eV)   -0.60302
  in kB      -0.54585    -0.54585    -0.32578     0.00000     0.00000     0.00000
  external pressure =       -0.47 kB  Pullay stress =        0.00 kB
 VOLUME and BASIS-vectors are now :
 -----------------------------------------------------------------------------
  energy-cutoff  :      600.00
  volume of cell :      142.77
      direct lattice vectors                 reciprocal lattice vectors
     3.668370197  0.000000000  0.000000000     0.272600623  0.000000000  0.000000000
     0.000000000  3.668370197  0.000000000     0.000000000  0.272600623  0.000000000
     0.000000000  0.000000000 10.609685097     0.000000000  0.000000000  0.094253504
  length of vectors
     3.668370197  3.668370197 10.609685097     0.272600623  0.272600623  0.094253504

VASP's OUTCAR for ZnCl2, relaxed in r2SCAN+D4
  FREE ENERGIE OF THE ION-ELECTRON SYSTEM (eV)
  ---------------------------------------------------
  free  energy   TOTEN  =       -50.65192250 eV
  energy  without entropy=      -50.65192250  energy(sigma->0) =      -50.65192250
  Edisp (eV):   -0.48522
  in kB      -0.41860    -0.41860    -0.17685     0.00000     0.00000     0.00000
  external pressure =       -0.34 kB  Pullay stress =        0.00 kB
 VOLUME and BASIS-vectors are now :
 -----------------------------------------------------------------------------
  energy-cutoff  :      600.00
  volume of cell :      144.08
      direct lattice vectors                 reciprocal lattice vectors
     3.672697807  0.000000000  0.000000000     0.272279412  0.000000000  0.000000000
     0.000000000  3.672697807  0.000000000     0.000000000  0.272279412  0.000000000
     0.000000000  0.000000000 10.681259769     0.000000000  0.000000000  0.093621916
  length of vectors
     3.672697807  3.672697807 10.681259769     0.272279412  0.272279412  0.093621916

VASP's OUTCAR for ZnCl2, relaxed in r2SCAN+rVV10
  FREE ENERGIE OF THE ION-ELECTRON SYSTEM (eV)
  ---------------------------------------------------
  free  energy   TOTEN  =       -48.38832325 eV
  energy  without entropy=      -48.38832325  energy(sigma->0) =      -48.38832325
  in kB       0.21796     0.21796    -0.20292     0.00000     0.00000     0.00000
  external pressure =        0.08 kB  Pullay stress =        0.00 kB
 VOLUME and BASIS-vectors are now :
 -----------------------------------------------------------------------------
  energy-cutoff  :      600.00
  volume of cell :      141.39
      direct lattice vectors                 reciprocal lattice vectors
     3.657609570  0.000000000  0.000000000     0.273402609  0.000000000  0.000000000
     0.000000000  3.657609570  0.000000000     0.000000000  0.273402609  0.000000000
     0.000000000  0.000000000 10.568828236     0.000000000  0.000000000  0.094617868
  length of vectors
     3.657609570  3.657609570 10.568828236     0.273402609  0.273402609  0.094617868

VASP's OUTCAR for SbCl3 gas, relaxed in r2SCAN+D3(BJ)
  FREE ENERGIE OF THE ION-ELECTRON SYSTEM (eV)
  ---------------------------------------------------
  free  energy   TOTEN  =       -47.59666289 eV
  energy  without entropy=      -47.59666289  energy(sigma->0) =      -47.59666289
 Edisp (eV)   -0.04649
  in kB      -0.02513    -0.02315    -0.02261     0.00148    -0.00164     0.00106
  external pressure =       -0.02 kB  Pullay stress =        0.00 kB
 VOLUME and BASIS-vectors are now :
 -----------------------------------------------------------------------------
  energy-cutoff  :      600.00
  volume of cell :     2649.69
      direct lattice vectors                 reciprocal lattice vectors
    13.389060000  0.000000000  0.000000000     0.074687842 -0.000000000 -0.000000000
     0.000000000 13.828150000  0.000000000     0.000000000  0.072316253 -0.000000000
     0.000000000  0.000000000 14.311370000     0.000000000 -0.000000000  0.069874512
  length of vectors
    13.389060000 13.828150000 14.311370000     0.074687842  0.072316253  0.069874512

VASP's OUTCAR for SbCl3 gas, relaxed in r2SCAN+D4
  FREE ENERGIE OF THE ION-ELECTRON SYSTEM (eV)
  ---------------------------------------------------
  free  energy   TOTEN  =       -47.59042110 eV
  energy  without entropy=      -47.59042110  energy(sigma->0) =      -47.59042110
  Edisp (eV):   -0.04025
  in kB      -0.02458    -0.02264    -0.02209     0.00144    -0.00167     0.00097
  external pressure =       -0.02 kB  Pullay stress =        0.00 kB
 VOLUME and BASIS-vectors are now :
 -----------------------------------------------------------------------------
  energy-cutoff  :      600.00
  volume of cell :     2649.69
      direct lattice vectors                 reciprocal lattice vectors
    13.389060000 -0.000000000  0.000000000     0.074687842 -0.000000000 -0.000000000
     0.000000000 13.828150000  0.000000000     0.000000000  0.072316253 -0.000000000
     0.000000000  0.000000000 14.311370000    -0.000000000 -0.000000000  0.069874512
  length of vectors
    13.389060000 13.828150000 14.311370000     0.074687842  0.072316253  0.069874512

VASP's OUTCAR for SbCl3 gas, relaxed in r2SCAN+rVV10
  FREE ENERGIE OF THE ION-ELECTRON SYSTEM (eV)
  ---------------------------------------------------
  free  energy   TOTEN  =       -46.04253969 eV
  energy  without entropy=      -46.04253969  energy(sigma->0) =      -46.04253969
  in kB      -0.02333    -0.02362    -0.01961    -0.00056    -0.00017     0.00269
  external pressure =       -0.02 kB  Pullay stress =        0.00 kB
 VOLUME and BASIS-vectors are now :
 -----------------------------------------------------------------------------
  energy-cutoff  :      600.00
  volume of cell :     2649.69
      direct lattice vectors                 reciprocal lattice vectors
    13.389060000 -0.000000000  0.000000000     0.074687842 -0.000000000 -0.000000000
     0.000000000 13.828150000  0.000000000     0.000000000  0.072316253 -0.000000000
     0.000000000  0.000000000 14.311370000    -0.000000000 -0.000000000  0.069874512
  length of vectors
    13.389060000 13.828150000 14.311370000     0.074687842  0.072316253  0.069874512
